# A search under pressure: Si3Ge3C10Se2S2N20F20

DFT here is VASP in r²SCAN+rVV10.

Se at 5 GPa, as DFT relaxed it:
P3221; a 3.912, b 3.912, c 5.106, α 90.0, β 90.0, γ 120.0
Se 3b 0.253 0.253 0.500
Se has 2 neighbours at 2.42 Å.

VASP's OSZICAR for Se at 5 GPa, and the stress from its OUTCAR, to which the script adds a correction for the finite basis (the Pulay stress):
       N       E                     dE             d eps       ncg     rms          rms(c)
DAV:   1    -0.423340461621E+02   -0.42334E+02   -0.25000E-01  4152   0.324E+00    0.208E-01
DAV:   2    -0.423361803580E+02   -0.21342E-02   -0.14247E-02  5064   0.599E-01    0.154E-01
DAV:   3    -0.423364201339E+02   -0.23978E-03   -0.96745E-04  4400   0.199E-01    0.269E-02
DAV:   4    -0.423364232552E+02   -0.31213E-05   -0.14048E-04  4960   0.580E-02    0.184E-02
DAV:   5    -0.423364296755E+02   -0.64202E-05   -0.18223E-05  4640   0.312E-02    0.559E-03
DAV:   6    -0.423364284883E+02    0.11871E-05   -0.21632E-06  4808   0.710E-03    0.166E-03
DAV:   7    -0.423364275354E+02    0.95294E-06   -0.15583E-07  3008   0.236E-03    0.254E-04
DAV:   8    -0.423364275984E+02   -0.63038E-07   -0.10647E-08  2544   0.600E-04
   1 F= -.42336428E+02 E0= -.42336428E+02  d E =-.121770E-13
  in kB      48.84767    48.84767    49.88778    -0.00000    -0.00000    -0.00000
  external pressure =       49.19 kB  Pullay stress =        0.00 kB

GeF4 at 5 GPa, as DFT relaxed it:
Cmce; a 5.310, b 8.912, c 4.383, α 90.0, β 90.0, γ 90.0
Ge 4a 0.500 0.000 0.500
F 8f 0.500 0.342 0.217
F 8e 0.250 0.083 0.250
Ge has 6 F at 1.70–1.87 Å.

VASP's OSZICAR for GeF4 at 5 GPa, and the stress from its OUTCAR, to which the script adds a correction for the finite basis (the Pulay stress):
       N       E                     dE             d eps       ncg     rms          rms(c)
DAV:   1    -0.748400937435E+02   -0.74840E+02   -0.16444E+00  4432   0.225E+01    0.219E+00
DAV:   2    -0.748225486834E+02    0.17545E-01   -0.17417E-01  5616   0.491E+00    0.154E+00
DAV:   3    -0.748218918270E+02    0.65686E-03   -0.22201E-02  5584   0.156E+00    0.798E-01
DAV:   4    -0.748223876812E+02   -0.49585E-03   -0.65625E-03  6416   0.835E-01    0.232E-01
DAV:   5    -0.748224108337E+02   -0.23152E-04   -0.18306E-04  6240   0.478E-01    0.581E-02
DAV:   6    -0.748223904489E+02    0.20385E-04   -0.12931E-04  5520   0.117E-01    0.708E-02
DAV:   7    -0.748223964484E+02   -0.59995E-05   -0.77889E-06  4208   0.276E-02    0.431E-02
DAV:   8    -0.748223933301E+02    0.31183E-05   -0.89976E-07  2976   0.387E-02    0.386E-02
DAV:   9    -0.748223963383E+02   -0.30083E-05   -0.68912E-07  2768   0.241E-02    0.449E-03
DAV:  10    -0.748223969650E+02   -0.62669E-06   -0.41026E-07  2704   0.125E-02
   1 F= -.74822397E+02 E0= -.74822397E+02  d E =-.190752E-35
  in kB      45.06454    45.01523    44.97694     0.00000     0.00000     0.00000
  external pressure =       45.02 kB  Pullay stress =        0.00 kB

GeS2 at 5 GPa, as DFT relaxed it:
I-42d; a 5.050, b 5.050, c 9.496, α 90.0, β 90.0, γ 90.0
Ge 4a 0.500 0.000 0.750
S 8d 0.230 0.250 0.625
Ge has 4 neighbours at 2.21 Å; S has 2 neighbours at 2.21 Å.

VASP's OSZICAR for GeS2 at 5 GPa, and the stress from its OUTCAR, to which the script adds a correction for the finite basis (the Pulay stress):
       N       E                     dE             d eps       ncg     rms          rms(c)
DAV:   1    -0.603365547816E+02   -0.60337E+02   -0.12892E+00  2304   0.915E+00    0.175E+00
DAV:   2    -0.603335091666E+02    0.30456E-02   -0.88379E-02  2880   0.281E+00    0.123E+00
DAV:   3    -0.603342439605E+02   -0.73479E-03   -0.14695E-02  2720   0.124E+00    0.246E-01
DAV:   4    -0.603342013998E+02    0.42561E-04   -0.22280E-03  2592   0.426E-01    0.130E-01
DAV:   5    -0.603341747763E+02    0.26623E-04   -0.21616E-04  2752   0.750E-02    0.272E-02
DAV:   6    -0.603341771447E+02   -0.23684E-05   -0.16254E-05  2336   0.242E-02    0.184E-02
DAV:   7    -0.603341725171E+02    0.46276E-05   -0.14136E-06  1568   0.898E-03    0.238E-03
DAV:   8    -0.603341732010E+02   -0.68396E-06   -0.29613E-07  1680   0.567E-03
   1 F= -.60334173E+02 E0= -.60334173E+02  d E =-.410267E-27
  in kB      48.86821    48.86821    49.12685     0.00000    -0.00000     0.00000
  external pressure =       48.95 kB  Pullay stress =        0.00 kB

SiF4 at 5 GPa, as DFT relaxed it:
C2/c; a 8.290, b 3.899, c 7.575, α 90.0, β 116.9, γ 90.0
Si 4e 0.000 0.257 0.250
F 8f 0.879 0.490 0.071
F 8f 0.379 0.525 0.308
Si has 4 F at 1.56 Å.

VASP's OSZICAR for SiF4 at 5 GPa, and the stress from its OUTCAR, to which the script adds a correction for the finite basis (the Pulay stress):
       N       E                     dE             d eps       ncg     rms          rms(c)
DAV:   1    -0.735157452879E+02   -0.73516E+02   -0.10568E+00 12209   0.127E+01    0.236E+00
DAV:   2    -0.734839601260E+02    0.31785E-01   -0.11236E-01 12208   0.365E+00    0.214E+00
DAV:   3    -0.734819484580E+02    0.20117E-02   -0.15004E-02 12120   0.886E-01    0.111E+00
DAV:   4    -0.734817758977E+02    0.17256E-03   -0.21344E-03 12624   0.639E-01    0.199E-01
DAV:   5    -0.734817041628E+02    0.71735E-04   -0.38807E-04 13336   0.173E-01    0.511E-02
DAV:   6    -0.734817265556E+02   -0.22393E-04   -0.38342E-05 11368   0.559E-02    0.431E-02
DAV:   7    -0.734817299004E+02   -0.33448E-05   -0.31169E-06  6760   0.309E-02    0.126E-02
DAV:   8    -0.734817312052E+02   -0.13048E-05   -0.46805E-06  6176   0.184E-02
   1 F= -.73481731E+02 E0= -.73481731E+02  d E =-.108416E-25
  in kB      45.85493    45.96029    46.13430     0.00000     0.00000     0.03494
  external pressure =       45.98 kB  Pullay stress =        0.00 kB

N at 5 GPa, as DFT relaxed it:
R-3c; a 8.157, b 8.157, c 11.336, α 90.0, β 90.0, γ 120.0
N 36f 0.458 0.393 0.114
N 12c 0.333 0.667 0.618
N–N contacts of 1.09–1.10 Å.

VASP's OSZICAR for N at 5 GPa, and the stress from its OUTCAR, to which the script adds a correction for the finite basis (the Pulay stress):
       N       E                     dE             d eps       ncg     rms          rms(c)
DAV:   1    -0.143406639608E+03   -0.14341E+03   -0.27597E+00  4704   0.215E+01    0.128E+00
DAV:   2    -0.143397651460E+03    0.89881E-02   -0.83321E-02  5072   0.188E+00    0.689E-01
DAV:   3    -0.143396332977E+03    0.13185E-02   -0.15001E-02  6006   0.901E-01    0.142E-01
DAV:   4    -0.143396384105E+03   -0.51128E-04   -0.36914E-04  5848   0.150E-01    0.519E-02
DAV:   5    -0.143396390811E+03   -0.67066E-05   -0.54156E-05  5155   0.414E-02    0.687E-03
DAV:   6    -0.143396390461E+03    0.35083E-06   -0.19121E-06  2432   0.148E-02
   1 F= -.14339639E+03 E0= -.14339639E+03  d E =-.368127E-10
  in kB      45.70156    45.70156    46.08402    -0.00000     0.00000     0.00000
  external pressure =       45.83 kB  Pullay stress =        0.00 kB

C at 5 GPa, as DFT relaxed it:
P63/mmc; a 2.445, b 2.445, c 6.180, α 90.0, β 90.0, γ 120.0
C 2b 0.000 0.000 0.250
C 2c 0.333 0.667 0.250
C has 3 neighbours at 1.41 Å.

VASP's OSZICAR for C at 5 GPa, and the stress from its OUTCAR, to which the script adds a correction for the finite basis (the Pulay stress):
       N       E                     dE             d eps       ncg     rms          rms(c)
DAV:   1    -0.394670532708E+02   -0.39467E+02   -0.58592E-01  6936   0.962E+00    0.563E-01
DAV:   2    -0.394641330965E+02    0.29202E-02   -0.76677E-03  7552   0.727E-01    0.327E-01
DAV:   3    -0.394634390090E+02    0.69409E-03   -0.16924E-03  8240   0.348E-01    0.405E-02
DAV:   4    -0.394634466806E+02   -0.76716E-05   -0.73119E-05  8032   0.599E-02    0.142E-02
DAV:   5    -0.394634471026E+02   -0.42201E-06   -0.22392E-06  7896   0.141E-02
   1 F= -.39463447E+02 E0= -.39463428E+02  d E =-.387862E-04
  in kB      48.66187    48.66187    45.92060    -0.00000     0.00000     0.00000
  external pressure =       47.75 kB  Pullay stress =        0.00 kB
